# Excerpts of the DFT runs: HgXe2F6

Calculated with VASP (r²SCAN+rVV10).

The nominal charges in HgXe2F6 are Hg +2, Xe +2 and F -1.

VASP, the last line of OSZICAR for every state that had DFT:
polymorph S1, state S1, 54 atoms: 1 F= -.72575582E+03 E0= -.72575582E+03  d E =-.247943E-21
    E0 / atoms = -725.75582 / 54 = -13.43992 eV
polymorph S2, state S2, 54 atoms: 1 F= -.72570015E+03 E0= -.72570015E+03  d E =-.144798E-33
    E0 / atoms = -725.70015 / 54 = -13.43889 eV
polymorph S3, state S3, 54 atoms: 1 F= -.72568472E+03 E0= -.72568472E+03  d E =-.830587E-18
    E0 / atoms = -725.68472 / 54 = -13.43861 eV
polymorph S4, state S4, 36 atoms: 1 F= -.48366723E+03 E0= -.48366723E+03  d E =-.918757E-47
    E0 / atoms = -483.66723 / 36 = -13.43520 eV
polymorph S5, state S5, 36 atoms: 1 F= -.48363936E+03 E0= -.48363936E+03  d E =-.118972E-62
    E0 / atoms = -483.63936 / 36 = -13.43443 eV
polymorph S6, state S6, 36 atoms: 1 F= -.48363532E+03 E0= -.48363532E+03  d E =-.185082E-47
    E0 / atoms = -483.63532 / 36 = -13.43431 eV
polymorph S7, state S7, 54 atoms: 1 F= -.72545124E+03 E0= -.72545124E+03  d E =-.623878E-61
    E0 / atoms = -725.45124 / 54 = -13.43428 eV
polymorph S8, state S8, 36 atoms: 1 F= -.48361275E+03 E0= -.48361275E+03  d E =-.365846E-61
    E0 / atoms = -483.61275 / 36 = -13.43369 eV
polymorph S12, state S12, 54 atoms: 1 F= -.72530896E+03 E0= -.72530896E+03  d E =-.510131E-17
    E0 / atoms = -725.30896 / 54 = -13.43165 eV
polymorph S24, state S24, 18 atoms: 1 F= -.24175343E+03 E0= -.24175343E+03  d E =-.270582E-28
    E0 / atoms = -241.75343 / 18 = -13.43075 eV
polymorph S44, state S44, 36 atoms: 1 F= -.48328585E+03 E0= -.48328585E+03  d E =-.123897E-95
    E0 / atoms = -483.28585 / 36 = -13.42461 eV
polymorph S53, state S53, 36 atoms: 1 F= -.48317697E+03 E0= -.48317697E+03  d E =-.445188E-47
    E0 / atoms = -483.17697 / 36 = -13.42158 eV
polymorph S79, state S79, 18 atoms: 1 F= -.24156683E+03 E0= -.24156683E+03  d E =-.794222E-56
    E0 / atoms = -241.56683 / 18 = -13.42038 eV
polymorph S95, state S95, 36 atoms: 1 F= -.48312581E+03 E0= -.48312581E+03  d E =-.350126E-46
    E0 / atoms = -483.12581 / 36 = -13.42016 eV
polymorph S281, state S281, 18 atoms: 1 F= -.24138827E+03 E0= -.24138827E+03  d E =-.157475E-28
    E0 / atoms = -241.38827 / 18 = -13.41046 eV
polymorph S391, state S391, 18 atoms: 1 F= -.24138739E+03 E0= -.24138739E+03  d E =-.421388E-31
    E0 / atoms = -241.38739 / 18 = -13.41041 eV

VASP's OSZICAR for state S1:
       N       E                     dE             d eps       ncg     rms          rms(c)
DAV:   1    -0.725939816636E+03   -0.72594E+03   -0.91919E+00 12080   0.139E+01    0.367E+00
DAV:   2    -0.725763209813E+03    0.17661E+00   -0.98675E-01 13920   0.619E+00    0.196E+00
DAV:   3    -0.725756751572E+03    0.64582E-02   -0.19308E-01 14144   0.184E+00    0.121E+00
DAV:   4    -0.725757131287E+03   -0.37971E-03   -0.46996E-02 14144   0.130E+00    0.528E-01
DAV:   5    -0.725756072619E+03    0.10587E-02   -0.30053E-03 13608   0.294E-01    0.233E-01
DAV:   6    -0.725755777147E+03    0.29547E-03   -0.29801E-03 14256   0.282E-01    0.790E-02
DAV:   7    -0.725755819372E+03   -0.42224E-04   -0.21138E-04 12632   0.583E-02    0.374E-02
DAV:   8    -0.725755820267E+03   -0.89525E-06   -0.17871E-05  6472   0.344E-02
   1 F= -.72575582E+03 E0= -.72575582E+03  d E =-.247943E-21

VASP's OUTCAR for state S1, positions and forces, with the atoms in the order F F F F F F F F F F F F F F F F F F F F F F F F F F F F F F F F F F F F Xe Xe Xe Xe Xe Xe Xe Xe Xe Xe Xe Xe Hg Hg Hg Hg Hg Hg:
 POSITION                                       TOTAL-FORCE (eV/Angst)
 -----------------------------------------------------------------------------------
      0.27055      2.09381     21.21536        -0.003343      0.000000      0.012701
      2.26055      0.00000     21.71989         0.001827     -0.000000     -0.009718
      2.25434      0.00000     24.74733         0.006045     -0.000000      0.012088
      0.26053      2.09381     25.25218        -0.000959     -0.000000     -0.009186
      0.26567      2.09381     28.28018        -0.016546     -0.000000      0.012068
      2.25057      0.00000     28.78420         0.011744     -0.000000     -0.010169
      2.29333      0.00000     10.61733         0.000695     -0.000000      0.012075
      0.30325      2.09381     11.12096         0.001655     -0.000000     -0.009247
      0.29835      2.09381     14.15023         0.002894     -0.000000      0.012520
      2.29212      0.00000     14.65414        -0.002829     -0.000000     -0.010352
      2.27721      0.00000     17.68310         0.001297     -0.000000      0.011480
      0.28456      2.09381     18.18701         0.000896     -0.000000     -0.009056
      0.32239      2.09381      0.01950         0.001135      0.000000      0.014352
      2.29441      0.00000      0.50401        -0.009557     -0.000000     -0.006862
      2.29047      0.00000      3.54967         0.000291      0.000000      0.012159
      0.29770      2.09381      4.05505        -0.003281      0.000000     -0.007821
      0.29714      2.09381      7.08415         0.005235     -0.000000      0.012762
      2.29227      0.00000      7.58666        -0.004037      0.000000     -0.009170
      3.09371      0.00000     49.94685         0.005568     -0.000000     -0.002314
      1.10879      2.09381     49.98326         0.005811     -0.000000      0.007483
      1.77297      2.09381     52.67589         0.005290     -0.000000      0.004894
      3.73895      0.00000     52.62306        -0.006692     -0.000000      0.004681
      2.41781      0.00000     55.15557        -0.004161     -0.000000      0.010968
      0.65880      2.09381     55.58885        -0.002170      0.000000      0.015278
      1.73856      2.09381     41.94423        -0.004996     -0.000000     -0.008092
      3.75626      0.00000     41.88884         0.007896     -0.000000     -0.006424
      3.09767      0.00000     44.58258         0.004850     -0.000000     -0.010144
      1.09689      2.09381     44.61951         0.005763      0.000000      0.000846
      1.74661      2.09381     47.29119        -0.007988     -0.000000     -0.003684
      3.73838      0.00000     47.27500        -0.008461      0.000000      0.001020
      2.26287      0.00000     31.81051        -0.003785     -0.000000      0.010579
      0.26946      2.09381     32.31723        -0.008016     -0.000000     -0.010194
      0.28444      2.09381     35.36076        -0.013155     -0.000000      0.010660
      2.28955      0.00000     35.84625         0.005898     -0.000000     -0.014482
      2.64517      0.00000     38.98022         0.000065     -0.000000     -0.024192
      0.41614      2.09381     39.41021        -0.003794     -0.000000     -0.015615
      0.26496      2.09381     23.23384         0.006272     -0.000000     -0.002917
      2.25613      0.00000     26.76582        -0.013820      0.000000     -0.002328
      2.31723      0.00000     57.19182         0.014924      0.000000     -0.009356
      2.29386      0.00000     12.63574        -0.002267     -0.000000     -0.003570
      0.29355      2.09381     16.16870        -0.006972     -0.000000     -0.002996
      2.27039      0.00000     19.70150        -0.004432     -0.000000     -0.003224
      0.31002      2.09381      2.03582         0.004887     -0.000000     -0.006146
      2.29196      0.00000      5.56844         0.001940     -0.000000     -0.004332
      0.30305      2.09381      9.10257        -0.009896      0.000000     -0.003623
      0.26283      2.09381     30.29850         0.024820     -0.000000     -0.001043
      2.27672      0.00000     33.82981         0.000344     -0.000000      0.004127
      0.32164      2.09381     37.37364         0.017248     -0.000000      0.012107
      1.43784      0.00000     51.30739        -0.000839     -0.000000      0.001105
      3.40039      2.09381     53.99095        -0.002078     -0.000000     -0.014466
      3.42467      2.09381     43.25784        -0.000713      0.000000      0.003831
      1.43550      0.00000     45.94166         0.002330     -0.000000      0.007683
      3.42967      2.09381     48.62386         0.002895      0.000000     -0.003870
      1.39913      0.00000     40.57420        -0.005729     -0.000000      0.027129
 -----------------------------------------------------------------------------------
    total drift:                               -0.140379      0.000000     -0.014731
